# The study of self-trapping for S2: La2Cr5O18

Its other runs
| Program | Run | Functional | Cutoff or basis | Atoms | k-mesh | Energy (eV) | Levels round the gap (eV) |
| --- | --- | --- | --- | --- | --- | --- | --- |
| VASP | supercell | pbesol | 300 eV | 75 | one point | −614.82317 | 1.145 1.155 3.274 3.372 |
| VASP | supercell | r2scan+rvv10 | 420 eV | 75 | one point | −879.34014 | 0.554 0.578 3.094 3.186 |
| VASP | supercell distorted for a carrier | pbesol | 300 eV | 75 | one point | −614.34127 | 1.825 2.008 3.208 3.328 |
| VASP | supercell distorted for a carrier | pbesol | 300 eV | 75 | one point | −614.51354 | 1.190 1.588 3.253 3.359 |
| VASP | supercell distorted for a carrier | pbesol | 300 eV | 75 | one point | −614.36376 | 1.845 1.983 3.212 3.326 |
| VASP | supercell distorted for a carrier | pbesol | 300 eV | 75 | one point | −614.28831 | 1.879 2.052 3.205 3.325 |
| VASP | supercell distorted for a carrier | pbesol | 300 eV | 75 | one point | −614.17709 | 1.583 2.172 3.239 3.340 |
| VASP | supercell distorted for a carrier | r2scan+rvv10 | 420 eV | 75 | one point | −878.81229 | 1.351 1.534 3.022 3.133 |
| VASP | supercell distorted for a carrier | r2scan+rvv10 | 420 eV | 75 | one point | −878.62735 | 1.248 1.695 3.041 3.136 |
| VASP | supercell | pbesol | 300 eV | 75 | one point | −614.81698 | 1.149 1.170 3.276 3.374 |
| VASP | supercell | pbesol | 300 eV | 75 | one point | −614.80629 | 1.154 1.170 3.276 3.373 |
| VASP | supercell distorted for a carrier | pbesol | 300 eV | 75 | one point | −614.59499 | 1.490 1.529 3.221 3.325 |
| VASP | supercell distorted for a carrier | pbesol | 300 eV | 75 | one point | −614.62676 | 1.464 1.505 3.218 3.323 |
| VASP | supercell distorted for a carrier | r2scan+rvv10 | 420 eV | 75 | one point | −879.11491 | 0.937 0.978 3.033 3.130 |
